# Excerpts of the magnetic runs: KGdAl8O14 (part 2 of 2)

These runs are our DFT code's, and start from VASP's structure. Unless another functional is named they are based on r²SCAN, with a Hubbard U where the polymorph has one.

The nominal charges in KGdAl8O14 are K +1, Gd +3, Al +3 and O -2.

U by element, polymorph S13. The U used comes from the state before the last search, as the mean over that element's sites, and the last column is how far it moves when recalculated in that search's lowest state
element  U used (eV)  from              change (eV)
Gd       3.15         matched to HSE06  0.01

Occupation-matrix control in r²SCAN+U, polymorph S13, Gd with 7 electrons: 1 of 1 starts converged (its two orbital bases give 1 distinct high-spin filling), and the lowest 1 are listed
start                                              above lowest (eV an ion)  gap (eV)  moments (μB)
↑ x3 y3 z3 x(y2-z2) y(z2-x2) z(x2-y2) xyz, ↓ none  0.0000                    4.49      Gd +6.89,+6.89

Our DFT code, U-ramping in r²SCAN+U, polymorph S13 (some columns)
ramp step   1: up U = 0.0000 eV  F+E_penalty+E_count = -46426.53351888 eV  (n_scf = 26, accepted)
ramp step   2: up U = 0.2500 eV  F+E_penalty+E_count = -46426.51578993 eV  (n_scf = 9, accepted)
ramp step   3: up U = 0.5000 eV  F+E_penalty+E_count = -46426.49862528 eV  (n_scf = 9, accepted)
ramp step   4: up U = 1.0000 eV  F+E_penalty+E_count = -46426.46589042 eV  (n_scf = 10, accepted)
ramp step   5: up U = 1.5000 eV  F+E_penalty+E_count = -46426.43512929 eV  (n_scf = 10, accepted)
ramp step   6: up U = 2.2500 eV  F+E_penalty+E_count = -46426.39232731 eV  (n_scf = 10, accepted)
ramp step   7: up U = 3.0000 eV  F+E_penalty+E_count = -46426.35309720 eV  (n_scf = 10, accepted)
ramp step   8: up U = 3.1500 eV  F+E_penalty+E_count = -46426.34564120 eV  (n_scf = 8, accepted)

The routes to the ground state at that U, polymorph S13. Each is named for its start, which the run is free to leave. The fillings tried have the nominal charge's count of electrons, or one within an electron of it. Where none of them beat the state that the search began with, an element's lowest filling is that state's
route                          E (eV)        gap (eV)  moments (μB)
lowest of all                  -46426.34564  4.489     Gd +6.89,+6.89
each element's lowest filling  -46426.34564  4.488     Gd +6.89,+6.89
Our code's search              -46426.34564  4.489     Gd +6.89,+6.89
U-ramping                      -46426.34564  4.489     Gd +6.89,+6.89

The state that goes on, after relaxation of the cell and atoms in r²SCAN+U+D4, polymorph S13
state      atoms  volume (Å³ an atom)  space group  E (eV)       gap (eV)  moments (μB)
filling 1  48     11.17                P-1          -46430.5284  4.531     Gd +6.89,+6.89

The primitive cell to which the supercells and wavevectors below refer, and its spins, polymorph S13
a =   5.6652   0.0014   0.0004  (Å; length 5.665)
b =   0.8207   9.2948   0.0001  (Å; length 9.331)
c =   1.7348   0.8619  10.1825  (Å; length 10.365)
element  fractional position   moment (μB)
Gd       0.7154 0.5909 0.6068  +6.89
Gd       0.2853 0.4096 0.3930  +6.89

Collinear spin orders in r²SCAN+U, polymorph S13: the lowest 14 of 16, each against parallel spins in its own supercell (rows of the matrix on the primitive cell)
supercell    spins  above parallel (meV a primitive cell)  gap (eV)
100/010/002  uddu   -0.155                                 4.65
100/011/002  uddu   -0.155                                 4.65
100/020/001  uddu   -0.155                                 4.65
100/010/001  ud     -0.154                                 4.65
110/020/001  uudd   -0.152                                 4.60
101/010/002  uudd   -0.152                                 4.60
200/010/001  uudd   -0.151                                 4.60
101/011/002  uudd   -0.151                                 4.60
100/010/002  uuud   -0.077                                 4.57
100/020/001  uudd   0.001                                  4.60
100/010/002  uudd   0.001                                  4.58
100/011/002  uudd   0.001                                  4.61
101/010/002  uddu   0.104                                  4.65
200/010/001  uddu   0.105                                  4.65

The order that is called the lowest from here on, polymorph S13
ud in 100/010/001
It lies 0.001 meV a primitive cell above uddu in 100/010/002, and is taken because a near-tie goes to the earlier supercell in a fixed list, and to parallel spins.

Heisenberg fit, E = −Σ J s·s′ over pairs of unit spins within 8.75 Å, polymorph S13: 16 orders, rms energy 0.122 meV, rms miss of an order that is left out 0.000 meV
pair   distance (Å)  pairs a cell  J (meV)  error (meV)
Gd–Gd  3.95–3.95     1             -0.103   0.000
Gd–Gd  4.12–4.12     1             0.025    0.000
Gd–Gd  5.67–5.67     2             0.013    0.000
Gd–Gd  8.03–8.03     1             0.000    0.000
Gd–Gd  8.16–8.16     1             0.000    0.000
Gd–Gd  8.50–8.50     1             0.000    0.000

Our DFT code, HSE06, polymorph S13, the lowest order, run in supercell 100/010/002
Crystal: 96 atoms, lattice volume = 1072.323 Å³
Magnetization: 0.0000 μB (270.0000 up, 270.0000 down)
Absolute magnetization: 28.3404 μB (∫|ρ↑−ρ↓|, with the PAW one-centre terms)
E sigma→0 (E₀):  -92623.504373 eV

Our DFT code, HSE06, polymorph S13, a rival (uddu in 100/010/002), run in supercell 100/010/002
Crystal: 96 atoms, lattice volume = 1072.323 Å³
Magnetization: 0.0000 μB (270.0000 up, 270.0000 down)
Absolute magnetization: 28.3404 μB (∫|ρ↑−ρ↓|, with the PAW one-centre terms)
E sigma→0 (E₀):  -92623.504374 eV

That rival above the lowest order, polymorph S13. It is the closest among the orders that fit one supercell with the lowest, kept their moments before the hybrid and differ from it in the fitted pairs' alignments. The hybrid's difference is rounded to a hundredth of a meV
functional  meV a primitive cell
r²SCAN+U    -0.001
HSE06       -0.000



The lowest order after its own relaxation in r²SCAN+U+D4, polymorph S13
state         atoms  volume (Å³ an atom)  space group  E (eV)        gap (eV)  moments (μB)
lowest order  48     11.17                P-1          -46430.52856  4.651     Gd +6.89,-6.89


Our DFT code, the lowest of the runs with spin–orbit coupling, polymorph S13. Fully relativistic potentials give this energy a zero of its own.
Magnetization: |M| = 0.0000 μB,  M = (-0.0000, -0.0000, +0.0000) μB
E sigma→0 (E₀):  -46384.438811 eV
--- Hubbard shell moments (per corrected site; Tr N in electrons; μ in μ_B) ---
  shell 0 (Gd): Tr N=7.0395  μ_S=(+1.1165, -4.6905, +4.9725)  μ_L=(+0.0022, -0.0092, +0.0100)  μ=(+1.1188, -4.6997, +4.9825)
  shell 1 (Gd): Tr N=7.0395  μ_S=(-1.1165, +4.6905, -4.9725)  μ_L=(-0.0022, +0.0092, -0.0100)  μ=(-1.1188, +4.6997, -4.9825)



Our DFT code, high-frequency dielectric tensor by linear response in HSE06, polymorph S13, and the hybrid's share of exact exchange
  2.883   -0.008   -0.027
 -0.008    2.877   -0.036
 -0.027   -0.036    2.861
3 / trace = 3 / 8.622 = 0.348
Our DFT code warned that the k-mesh looks too coarse for this response.

On the structure relaxed in r2SCAN+EpsX+D4, polymorph S13 (48 atoms, P-1, 10.886 Å³ an atom). The gaps are between the points of a coarse k-mesh, and so are upper limits
method and order                E (eV)        gap (eV)  net moment (μB)  moments (μB)
r2SCAN+EpsX+D4, lowest order    -46409.63685  7.889     0.0              Gd +6.91,-6.91
r2SCAN+EpsX+D4, parallel spins  -46409.63672  7.755     14.0             Gd +6.91,+6.91
HSE06+D4, lowest order          -46321.4521   5.916     0.0              Gd +6.88,-6.88

The lowest order's own cell after that relaxation, and its moments over 0.3 μB, polymorph S13
a =   5.6156   0.0036  -0.0033  (Å; length 5.616)
b =   0.8172   9.2221  -0.0039  (Å; length 9.258)
c =   1.7133   0.8520  10.0886  (Å; length 10.268)
element  fractional position   moment (μB)
Gd       0.7154 0.5910 0.6070  +6.91
Gd       0.2854 0.4096 0.3928  -6.91

Starting structure, polymorph S34, as r²SCAN+rVV10 relaxed it
atoms  volume (Å³ an atom)
24     12.251

Our DFT code, linear response in r²SCAN+U, polymorph S34, in a first state, with U in = Gd 4.0 eV, cell repeated 2×2×1
Crystal: 96 atoms, lattice volume = 1176.083 Å³
Gd (atom 23 and its equivalents): n₀ = 7.0378, χ₀ = -0.0098 eV⁻¹, χ = -0.0095 eV⁻¹, U = 2.432 eV

Mean energy of the shell's filled levels (eV), polymorph S34, and the U at which r²SCAN+U meets HSE06: U in + (HSE06 − at U in) / (at U in + 1 − at U in)
element  measured from                      HSE06   at U in  at U in + 1  U (eV)
Gd       the mean of the filled O p levels  -2.036  -2.5     -3.034       3.13

Our DFT code, linear response in r²SCAN+U, polymorph S34, in the lowest state of the search below, with U in = Gd 3.13 eV, cell repeated 2×2×1
Crystal: 96 atoms, lattice volume = 1176.083 Å³
Gd (atom 23 and its equivalents): n₀ = 7.0420, χ₀ = -0.0113 eV⁻¹, χ = -0.0110 eV⁻¹, U = 2.742 eV

Mean energy of the shell's filled levels (eV), polymorph S34, and the U at which r²SCAN+U meets HSE06: U in + (HSE06 − at U in) / (at U in + 1 − at U in)
element  measured from                      HSE06   at U in  at U in + 1  U (eV)
Gd       the mean of the filled O p levels  -2.036  -2.031   -2.569       3.14

U by element, polymorph S34. The U used comes from the state before the last search, as the mean over that element's sites, and the last column is how far it moves when recalculated in that search's lowest state
element  U used (eV)  from              change (eV)
Gd       3.13         matched to HSE06  0.01

Occupation-matrix control in r²SCAN+U, polymorph S34, Gd with 7 electrons: 1 of 1 starts converged (its two orbital bases give 1 distinct high-spin filling), and the lowest 1 are listed
start                                              above lowest (eV an ion)  gap (eV)  moments (μB)
↑ x3 y3 z3 x(y2-z2) y(z2-x2) z(x2-y2) xyz, ↓ none  0.0000                    4.29      Gd +6.90

Our DFT code, U-ramping in r²SCAN+U, polymorph S34 (some columns)
ramp step   1: up U = 0.0000 eV  F+E_penalty+E_count = -23213.13151823 eV  (n_scf = 34, accepted)
ramp step   2: up U = 0.2500 eV  F+E_penalty+E_count = -23213.12295518 eV  (n_scf = 9, accepted)
ramp step   3: up U = 0.5000 eV  F+E_penalty+E_count = -23213.11464878 eV  (n_scf = 9, accepted)
ramp step   4: up U = 1.0000 eV  F+E_penalty+E_count = -23213.09876495 eV  (n_scf = 10, accepted)
ramp step   5: up U = 1.5000 eV  F+E_penalty+E_count = -23213.08378913 eV  (n_scf = 10, accepted)
ramp step   6: up U = 2.2500 eV  F+E_penalty+E_count = -23213.06287430 eV  (n_scf = 10, accepted)
ramp step   7: up U = 3.0000 eV  F+E_penalty+E_count = -23213.04363005 eV  (n_scf = 10, accepted)
ramp step   8: up U = 3.1300 eV  F+E_penalty+E_count = -23213.04045013 eV  (n_scf = 7, accepted)

The routes to the ground state at that U, polymorph S34. Each is named for its start, which the run is free to leave. The fillings tried have the nominal charge's count of electrons, or one within an electron of it. Where none of them beat the state that the search began with, an element's lowest filling is that state's
route                          E (eV)        gap (eV)  moments (μB)
lowest of all                  -23213.04045  4.291     Gd +6.90
each element's lowest filling  -23213.04045  4.291     Gd +6.90
Our code's search              -23213.04045  4.291     Gd +6.90
U-ramping                      -23213.04045  4.291     Gd +6.90

The state that goes on, after relaxation of the cell and atoms in r²SCAN+U+D4, polymorph S34
state      atoms  volume (Å³ an atom)  space group  E (eV)        gap (eV)  moments (μB)
filling 1  24     12.274               C2/m         -23214.96027  4.295     Gd +6.90

The primitive cell to which the supercells and wavevectors below refer, and its spins, polymorph S34
a =   2.6596  -4.5617   0.0017  (Å; length 5.280)
b =   2.6573   4.5604   0.0008  (Å; length 5.278)
c =  -2.1955  -0.0006  12.1459  (Å; length 12.343)
element  fractional position   moment (μB)
Gd       0.9998 0.0003 0.9998  +6.90

Collinear spin orders in r²SCAN+U, polymorph S34: the lowest 14 of 22, each against parallel spins in its own supercell (rows of the matrix on the primitive cell)
supercell    spins  above parallel (meV a primitive cell)  gap (eV)
100/010/003  uud    -0.000                                 4.31
100/010/004  uuud   -0.000                                 4.31
100/010/002  ud     0.000                                  4.33
100/011/004  uudd   0.017                                  4.33
100/013/004  uudd   0.017                                  4.33
100/021/002  uudd   0.017                                  4.33
101/013/004  udud   0.021                                  4.33
110/021/002  udud   0.021                                  4.33
110/040/001  uudd   0.021                                  4.33
111/021/002  uudd   0.033                                  4.33
101/011/004  uudd   0.033                                  4.33
130/040/001  uudd   0.033                                  4.33
100/020/001  ud     0.033                                  4.33
100/012/004  uudd   0.033                                  4.33

The order that is called the lowest from here on, polymorph S34
uu in 100/010/002
It lies 0.000 meV a primitive cell above uud in 100/010/003, and is taken because a near-tie goes to the earlier supercell in a fixed list, and to parallel spins.

Heisenberg fit, E = −Σ J s·s′ over pairs of unit spins within 12.94 Å, polymorph S34: 22 orders, rms energy 0.030 meV, rms miss of an order that is left out 0.000 meV
pair   distance (Å)  pairs a cell  J (meV)  error (meV)
Gd–Gd  5.28–5.28     2             0.010    0.000
Gd–Gd  5.32–5.32     1             0.006    0.000
Gd–Gd  9.12–9.12     1             0.000    0.000
Gd–Gd  9.19–9.19     2             0.000    0.000
Gd–Gd  10.56–10.56   2             -0.000   0.000
Gd–Gd  10.63–10.63   1             -0.000   0.000
Gd–Gd  12.34–12.34   1             -0.000   0.000
Gd–Gd  12.54–12.54   1             -0.000   0.000

Our DFT code, HSE06, polymorph S34, the lowest order, run in supercell 100/010/002
Crystal: 48 atoms, lattice volume = 589.151 Å³
Magnetization: 14.0000 μB (142.0000 up, 128.0000 down)
Absolute magnetization: 14.1119 μB (∫|ρ↑−ρ↓|, with the PAW one-centre terms)
E sigma→0 (E₀):  -46311.670525 eV

Our DFT code, HSE06, polymorph S34, a rival (ud in 100/010/002), run in supercell 100/010/002
Crystal: 48 atoms, lattice volume = 589.151 Å³
Magnetization: 0.0000 μB (135.0000 up, 135.0000 down)
Absolute magnetization: 14.1119 μB (∫|ρ↑−ρ↓|, with the PAW one-centre terms)
E sigma→0 (E₀):  -46311.670525 eV

That rival above the lowest order, polymorph S34. It is the closest among the orders that fit one supercell with the lowest, kept their moments before the hybrid and differ from it in the fitted pairs' alignments. The hybrid's difference is rounded to a hundredth of a meV
functional  meV a primitive cell
r²SCAN+U    0.000
HSE06       -0.000
other orders that lie below that rival in r²SCAN+U and weren't run in HSE06: 2, the nearest within 0.000 meV of the lowest

No Monte Carlo for polymorph S34, as the fit doesn't determine the couplings: the orders' rms energy is under a tenth of a meV
range of the orders' energies, a spin, over k_B (K): 0.496

The lowest order after its own relaxation in r²SCAN+U+D4, polymorph S34. A supercell has its own k-mesh, so this energy doesn't compare with the primitive cell's
state         atoms  volume (Å³ an atom)  space group  E (eV)        gap (eV)  moments (μB)
lowest order  48     12.274               C2/m         -46429.92079  4.295     Gd +6.90,+6.90



Our DFT code, the lowest of the runs with spin–orbit coupling, polymorph S34. Fully relativistic potentials give this energy a zero of its own.
Magnetization: |M| = 13.9407 μB,  M = (+2.8438, +0.3471, +13.6431) μB
E sigma→0 (E₀):  -46384.147794 eV
--- Hubbard shell moments (per corrected site; Tr N in electrons; μ in μ_B) ---
  shell 0 (Gd): Tr N=7.0412  μ_S=(+1.4131, +0.1725, +6.7794)  μ_L=(+0.0031, +0.0004, +0.0143)  μ=(+1.4162, +0.1728, +6.7937)
  shell 1 (Gd): Tr N=7.0412  μ_S=(+1.4131, +0.1725, +6.7794)  μ_L=(+0.0031, +0.0004, +0.0143)  μ=(+1.4162, +0.1728, +6.7937)

Our DFT code, high-frequency dielectric tensor by linear response in HSE06, polymorph S34, and the hybrid's share of exact exchange
  2.717   -0.000    0.022
 -0.000    2.712   -0.000
  0.022   -0.000    2.707
3 / trace = 3 / 8.137 = 0.369
Our DFT code warned that the k-mesh looks too coarse for this response.

On the structure relaxed in r2SCAN+EpsX+D4, polymorph S34 (48 atoms, C2/m, 11.992 Å³ an atom). The gaps are between the points of a coarse k-mesh, and so are upper limits
method and order              E (eV)        gap (eV)  net moment (μB)  moments (μB)
r2SCAN+EpsX+D4, lowest order  -46407.5608   7.716     14.0             Gd +6.93,+6.93
HSE06+D4, lowest order        -46320.51521  5.494     14.0             Gd +6.89,+6.89

The lowest order's own cell after that relaxation, and its moments over 0.3 μB, polymorph S34
a =  -2.6378  -4.5271  -0.0010  (Å; length 5.240)
b =  -2.6378   4.5271  -0.0011  (Å; length 5.240)
c =  -0.9170   0.0000 -24.1019  (Å; length 24.119)
element  fractional position   moment (μB)
Gd       0.4996 0.5001 0.5001  +6.93
Gd       0.9996 0.0001 0.0001  +6.93

Starting structure, polymorph S8, as r²SCAN+rVV10 relaxed it
atoms  volume (Å³ an atom)
48     10.994

Our DFT code, linear response in r²SCAN+U, polymorph S8, in a first state, with U in = Gd 4.0 eV, cell repeated 2×1×1
Crystal: 96 atoms, lattice volume = 1055.394 Å³
Gd (atom 46 and its equivalents): n₀ = 7.0337, χ₀ = -0.0103 eV⁻¹, χ = -0.0101 eV⁻¹, U = 2.440 eV

Mean energy of the shell's filled levels (eV), polymorph S8, and the U at which r²SCAN+U meets HSE06: U in + (HSE06 − at U in) / (at U in + 1 − at U in)
element  measured from                      HSE06   at U in  at U in + 1  U (eV)
Gd       the mean of the filled O p levels  -2.834  -3.268   -3.805       3.19

Our DFT code, linear response in r²SCAN+U, polymorph S8, in the lowest state of the search below, with U in = Gd 3.19 eV, cell repeated 2×1×1
Crystal: 96 atoms, lattice volume = 1055.394 Å³
Gd (atom 46 and its equivalents): n₀ = 7.0377, χ₀ = -0.0121 eV⁻¹, χ = -0.0117 eV⁻¹, U = 2.772 eV

Mean energy of the shell's filled levels (eV), polymorph S8, and the U at which r²SCAN+U meets HSE06: U in + (HSE06 − at U in) / (at U in + 1 − at U in)
element  measured from                      HSE06   at U in  at U in + 1  U (eV)
Gd       the mean of the filled O p levels  -2.834  -2.829   -3.371       3.2

U by element, polymorph S8. The U used comes from the state before the last search, as the mean over that element's sites, and the last column is how far it moves when recalculated in that search's lowest state
element  U used (eV)  from              change (eV)
Gd       3.19         matched to HSE06  0.01

Occupation-matrix control in r²SCAN+U, polymorph S8, Gd with 7 electrons: 1 of 1 starts converged (its two orbital bases give 1 distinct high-spin filling), and the lowest 1 are listed
start                                              above lowest (eV an ion)  gap (eV)  moments (μB)
↑ x3 y3 z3 x(y2-z2) y(z2-x2) z(x2-y2) xyz, ↓ none  0.0000                    4.53      Gd +6.94,+6.94

Our DFT code, U-ramping in r²SCAN+U, polymorph S8 (some columns)
ramp step   1: up U = 0.0000 eV  F+E_penalty+E_count = -46426.66567329 eV  (n_scf = 27, accepted)
ramp step   2: up U = 0.2500 eV  F+E_penalty+E_count = -46426.64853348 eV  (n_scf = 9, accepted)
ramp step   3: up U = 0.5000 eV  F+E_penalty+E_count = -46426.63200946 eV  (n_scf = 9, accepted)
ramp step   4: up U = 1.0000 eV  F+E_penalty+E_count = -46426.60068943 eV  (n_scf = 10, accepted)
ramp step   5: up U = 1.5000 eV  F+E_penalty+E_count = -46426.57148999 eV  (n_scf = 10, accepted)
ramp step   6: up U = 2.2500 eV  F+E_penalty+E_count = -46426.53123543 eV  (n_scf = 10, accepted)
ramp step   7: up U = 3.0000 eV  F+E_penalty+E_count = -46426.49471983 eV  (n_scf = 10, accepted)
ramp step   8: up U = 3.1900 eV  F+E_penalty+E_count = -46426.48600187 eV  (n_scf = 8, accepted)

The routes to the ground state at that U, polymorph S8. Each is named for its start, which the run is free to leave. The fillings tried have the nominal charge's count of electrons, or one within an electron of it. Where none of them beat the state that the search began with, an element's lowest filling is that state's
route                          E (eV)      gap (eV)  moments (μB)
lowest of all                  -46426.486  4.528     Gd +6.94,+6.94
each element's lowest filling  -46426.486  4.527     Gd +6.94,+6.94
Our code's search              -46426.486  4.528     Gd +6.94,+6.94
U-ramping                      -46426.486  4.528     Gd +6.94,+6.94

The state that goes on, after relaxation of the cell and atoms in r²SCAN+U+D4, polymorph S8
state      atoms  volume (Å³ an atom)  space group  E (eV)        gap (eV)  moments (μB)
filling 1  48     10.999               P-6          -46430.67776  4.536     Gd +6.94,+6.94

The primitive cell to which the supercells and wavevectors below refer, and its spins, polymorph S8
a =   4.8479  -0.0001  -0.0000  (Å; length 4.848)
b =  -2.4241   4.1986   0.0000  (Å; length 4.848)
c =  -0.0000  -0.0000  25.9382  (Å; length 25.938)
element  fractional position   moment (μB)
Gd       0.6672 0.3339 0.2497  +6.94
Gd       0.6674 0.3339 0.7503  +6.94

Collinear spin orders in r²SCAN+U, polymorph S8: the lowest 9 of 9, each against parallel spins in its own supercell (rows of the matrix on the primitive cell)
supercell    spins  above parallel (meV a primitive cell)  gap (eV)
100/010/001  ud     -0.000                                 4.55
100/010/002  uuud   -0.000                                 4.54
100/010/002  uddu   0.001                                  4.55
100/010/002  uudd   0.001                                  4.55
100/011/002  uuud   0.111                                  4.55
100/011/002  uudd   0.222                                  4.69
100/011/002  uddu   0.222                                  4.69
100/020/001  uddu   0.223                                  4.69
100/020/001  uudd   0.223                                  4.69

The order that is called the lowest from here on, polymorph S8
uu in 100/010/001
It lies 0.000 meV a primitive cell above ud in 100/010/001, and is taken because a near-tie goes to the earlier supercell in a fixed list, and to parallel spins.

Heisenberg fit, E = −Σ J s·s′ over pairs of unit spins within 13.51 Å, polymorph S8: 9 orders, rms energy 0.153 meV, rms miss of an order that is left out 0.001 meV
pair   distance (Å)  pairs a cell  J (meV)         error (meV)
Gd–Gd  4.85–4.85     6             0.028           0.001
Gd–Gd  8.40–8.40     6             not determined
Gd–Gd  9.70–9.70     6             not determined
Gd–Gd  12.83–12.83   12            not determined
Gd–Gd  12.95–12.95   1             0.000           0.000
Gd–Gd  12.98–12.98   1             0.000           0.000

Our DFT code, HSE06, polymorph S8, the lowest order, run in supercell 100/010/001
Crystal: 48 atoms, lattice volume = 527.959 Å³
Magnetization: 14.0000 μB (142.0000 up, 128.0000 down)
Absolute magnetization: 14.1865 μB (∫|ρ↑−ρ↓|, with the PAW one-centre terms)
E sigma→0 (E₀):  -46311.834656 eV

Our DFT code, HSE06, polymorph S8, a rival (ud in 100/010/001), run in supercell 100/010/001
Crystal: 48 atoms, lattice volume = 527.959 Å³
Magnetization: 0.0000 μB (135.0000 up, 135.0000 down)
Absolute magnetization: 14.1865 μB (∫|ρ↑−ρ↓|, with the PAW one-centre terms)
E sigma→0 (E₀):  -46311.834656 eV

That rival above the lowest order, polymorph S8. It is the closest among the orders that fit one supercell with the lowest, kept their moments before the hybrid and differ from it in the fitted pairs' alignments. The hybrid's difference is rounded to a hundredth of a meV
functional  meV a primitive cell
r²SCAN+U    -0.000
HSE06       -0.000

Classical Monte Carlo on the fitted couplings, without anisotropy, polymorph S8. Those that aren't determined keep the damped fit's own values. The order parameter m is the root of the spins' share in their strongest wavevector, and the other columns are the largest cell's. χ is from the net moment's mean square with nothing subtracted, so in a cell with a net moment it grows with the cell
T (K)   m, 576 spins  m, 1024 spins  m, 4608 spins  C (k_B a spin)  χ (μB/T a spin)  net moment / saturation  wavevector
0.0704  0.752         0.866          0.642          0.96            7.2e+04          0.316                    0 0 0.25
0.0934  0.764         0.762          0.646          1.26            1.89e+05         0.594                    0 0 0
0.124   0.751         0.696          0.661          1.01            1.32e+04         0.178                    0 0 0.25
0.165   0.671         0.651          0.540          1.05            2.73e+04         0.297                    0 0 0.25
0.218   0.618         0.647          0.589          1.12            8.72e+03         0.175                    0 0 0.25
0.29    0.566         0.568          0.487          1.27            7.75e+03         0.203                    0 0 0.25
0.385   0.411         0.359          0.242          1.98            1.29e+03         0.091                    0 0 0.25
0.51    0.234         0.192          0.111          0.99            205              0.043                    0 0 0.25
0.677   0.181         0.145          0.079          0.39            71.4             0.029                    0 0.042 0.5

Peaks in that Monte Carlo, polymorph S8
spins  peak of m's variance (K)  maximum of smoothed C (K)  its height (k_B a spin)
576    0.04                      0.385                      1.56
1024   0.19                      0.385                      1.91
4608   0.22                      0.358                      1.82
peak of m's variance for 8 sets of couplings drawn from the fit's errors, each cooled through half as many temperatures, 576 spins (K): 0.04, 0.1, 0.03, 0.07, 0.08, 0.07, 0.02, 0.08
their standard deviation (K): 0.03
m at the lowest temperature (0.0129 K), from the smallest cell to the largest: 0.938, 0.972, 0.905
the largest cell's strongest wavevector at the 41 temperatures below the peak: 0 0 0 at 21; 0 0 0.25 at 20
its highest m there: 0.960
changes of that wavevector where m > 0.7: 0.05–0.05 K, [0.0, 0.0, 0.0] to [0.0, 0.0, 0.25]

The lowest order after its own relaxation in r²SCAN+U+D4, polymorph S8
state         atoms  volume (Å³ an atom)  space group  E (eV)        gap (eV)  moments (μB)
lowest order  48     10.999               P-6          -46430.67776  4.536     Gd +6.94,+6.94



Our DFT code, the lowest of the runs with spin–orbit coupling, polymorph S8. Fully relativistic potentials give this energy a zero of its own.
Magnetization: |M| = 13.9407 μB,  M = (+0.0000, -0.0000, +13.9407) μB
E sigma→0 (E₀):  -46384.538030 eV
--- Hubbard shell moments (per corrected site; Tr N in electrons; μ in μ_B) ---
  shell 0 (Gd): Tr N=7.0373  μ_S=(+0.0000, -0.0000, +6.9302)  μ_L=(+0.0000, -0.0000, +0.0137)  μ=(+0.0000, -0.0000, +6.9439)
  shell 1 (Gd): Tr N=7.0373  μ_S=(+0.0000, -0.0000, +6.9302)  μ_L=(-0.0000, +0.0000, +0.0137)  μ=(-0.0000, -0.0000, +6.9439)



Our DFT code, high-frequency dielectric response in HSE06, polymorph S8
The run left the spins that it started with, so it sets no share of exact exchange, and the final method is HSE06+D4.

On the structure relaxed in HSE06+D4, polymorph S8 (48 atoms, P-6, 10.861 Å³ an atom). The gaps are between the points of a coarse k-mesh, and so are upper limits
method and order        E (eV)        gap (eV)  net moment (μB)  moments (μB)
HSE06+D4, lowest order  -46321.75129  5.856     14.0             Gd +6.93,+6.93

The lowest order's own cell after that relaxation, and its moments over 0.3 μB, polymorph S8
a =   4.8282  -0.0000   0.0000  (Å; length 4.828)
b =  -2.4141   4.1815  -0.0000  (Å; length 4.828)
c =   0.0000  -0.0000  25.8214  (Å; length 25.821)
element  fractional position   moment (μB)
Gd       0.6673 0.3338 0.2497  +6.93
Gd       0.6674 0.3339 0.7502  +6.93
